# A shear to the peak of the stress for F1-1: CsAl3HgH12

Its self-consistent runs, the preliminary ones and those for corrections included. Energies and band edges depend on the cutoff and k-points, and different programs and functionals share no zero. A gap that is reported also takes in k-points off these meshes
| Program | Functional | Cutoff (eV) | Cell | Å³/atom | k-points | Energy (eV) | Band edges on its mesh (eV) | Pressure (GPa) | Largest force (eV/Å) |
| --- | --- | --- | --- | --- | --- | --- | --- | --- | --- |
| Our DFT code | r2scan+rvv10 | 500 | Cs2Hg2Al6H24 | 12.367 | 14 | −42642.22652 | 2.7399 5.6606 | 0.005 | 0.0084 |
| Our DFT code | r2scan+rvv10 | 500 | Cs2Hg2Al6H24 | 12.367 | 50 | −42642.22717 | 2.7400 5.6519 | 0.003 | 0.0085 |
| Our DFT code | r2scan+rvv10 | 500 | Cs2Hg2Al6H24 | 12.367 | 23 | −42642.22470 | 2.7509 5.6597 | −0.002 | 0.0011 |
| Our DFT code | r2scan+rvv10 | 500 | Cs2Hg2Al6H24 | 12.491 | 23 | −42642.21632 | 2.6731 5.5914 | −0.226 | 0.0010 |
| Our DFT code | r2scan+rvv10 | 500 | Cs2Hg2Al6H24 | 12.491 | 23 | −42642.21551 | 2.6367 5.5718 | −0.301 | 0.0011 |
| Our DFT code | r2scan+rvv10 | 500 | Cs2Hg2Al6H24 | 12.491 | 23 | −42642.22054 | 2.6689 5.5874 | −0.182 | 0.0012 |
| Our DFT code | r2scan+rvv10 | 500 | Cs2Hg2Al6H24 | 12.367 | 23 | −42642.22303 | 2.7513 5.6596 | −0.004 | 0.0006 |
| Our DFT code | r2scan+rvv10 | 500 | Cs2Hg2Al6H24 | 12.367 | 23 | −42642.22392 | 2.7508 5.6597 | −0.000 | 0.0005 |
| Our DFT code | r2scan+rvv10 | 500 | Cs2Hg2Al6H24 | 12.367 | 23 | −42642.22485 | 2.7489 5.6594 | 0.000 | 0.0015 |
| Our DFT code | r2scan+rvv10 | 500 | Cs2Hg2Al6H24 | 12.366 | 23 | −42642.19098 | 2.7717 5.6441 | 0.014 | 0.0004 |
| Our DFT code | r2scan+rvv10 | 500 | Cs2Hg2Al6H24 | 12.378 | 23 | −42642.19105 | 2.7631 5.6379 | −0.001 | 0.0014 |
| Our DFT code | r2scan+rvv10 | 500 | Cs2Hg2Al6H24 | 12.391 | 23 | −42642.09412 | 2.7789 5.6159 | 0.029 | 0.0005 |
| Our DFT code | r2scan+rvv10 | 500 | Cs2Hg2Al6H24 | 12.410 | 23 | −42642.09418 | 2.7645 5.6049 | 0.000 | 0.0020 |
| Our DFT code | r2scan+rvv10 | 500 | Cs2Hg2Al6H24 | 12.442 | 23 | −42642.04113 | 2.7053 5.5596 | 0.071 | 0.0003 |
| Our DFT code | r2scan+rvv10 | 500 | Cs2Hg2Al6H24 | 12.484 | 23 | −42642.05276 | 2.6869 5.5576 | 0.012 | 0.0004 |
| Our DFT code | r2scan+rvv10 | 500 | Cs2Hg2Al6H24 | 12.497 | 23 | −42642.05282 | 2.6805 5.5523 | −0.001 | 0.0006 |
| Our DFT code | r2scan+rvv10 | 500 | Cs2Hg2Al6H24 | 12.394 | 23 | −42642.14852 | 2.7641 5.6215 | −0.002 | 0.0007 |
| Our DFT code | r2scan+rvv10 | 500 | Cs2Hg2Al6H24 | 12.426 | 23 | −42642.04605 | 2.7629 5.5421 | −0.021 | 0.0003 |
| Our DFT code | r2scan+rvv10 | 500 | Cs2Hg2Al6H24 | 12.404 | 23 | −42642.04838 | 2.7815 5.5552 | 0.003 | 0.0005 |
| Our DFT code | r2scan+rvv10 | 500 | Cs2Hg2Al6H24 | 12.408 | 23 | −42642.04841 | 2.7796 5.5528 | 0.000 | 0.0008 |
| Our DFT code | r2scan+rvv10 | 500 | Cs2Hg2Al6H24 | 12.402 | 23 | −42642.12247 | 2.7643 5.6144 | 0.000 | 0.0005 |
| Our DFT code | r2scan+rvv10 | 500 | Cs2Hg2Al6H24 | 12.418 | 23 | −42642.06575 | 2.7680 5.5807 | −0.010 | 0.0006 |
| Our DFT code | r2scan+rvv10 | 500 | Cs2Hg2Al6H24 | 12.409 | 23 | −42642.06597 | 2.7752 5.5841 | −0.001 | 0.0008 |
